# A search for the first reaction for S4: Y2V4Cu3O16

Its self-consistent runs, the preliminary ones and those for corrections included. Energies and band edges depend on the cutoff and k-points, and different programs and functionals share no zero
| Program | Functional | Cutoff (eV) | Cell | Å³/atom | k-points | Energy (eV) | Pressure (GPa) | Largest force (eV/Å) |
| --- | --- | --- | --- | --- | --- | --- | --- | --- |
| VASP | r2scan+rvv10 (spin) | 500 | Cu2O2 | 10.677 | 42 | −35.73753 |  | 0.0055 |
| VASP | r2scan+rvv10 (spin) | 600 | Cu2O2 | 10.638 | 57 | −35.72753 | −0.049 | 0.0028 |
| VASP | r2scan+rvv10 | 500 | Cu2O2 | 10.638 | 86 | −35.61277 |  | 0.0047 |
| VASP | r2scan+rvv10 (spin) | 500 | Cu2O2 | 10.638 | 86 | −35.73979 |  | 0.0046 |
| VASP | r2scan+rvv10 (spin) | 500 | Cu2O2 | 10.638 | 86 | −35.78829 |  | 0.0045 |
| VASP | r2scan+rvv10 (spin) | 500 | Cu4O4 | 10.638 | 48 | −71.57899 |  | 0.0021 |
| VASP | r2scan+rvv10 (spin) | 500 | Cu4O4 | 10.638 | 48 | −71.57279 |  | 0.0023 |
| VASP | r2scan+rvv10 (spin) | 500 | Cu4O4 | 10.638 | 50 | −71.60525 |  | 0.1669 |
| VASP | r2scan+rvv10 (spin) | 500 | Cu2O2 | 10.638 | 95 | −35.73916 |  | 0.0037 |
| VASP | r2scan+rvv10 (spin) | 500 | Cu8O8 | 10.638 | 24 | −143.19532 |  | 0.0030 |
| VASP | r2scan+rvv10 (spin) | 500 | Cu4O4 | 10.638 | 44 | −71.63943 |  | 0.0031 |
| VASP | r2scan+rvv10 (spin) | 500 | Cu2O2 | 10.638 | 88 | −35.73871 |  | 0.0046 |
| VASP | r2scan+rvv10 (spin) | 600 | Cu4O4 | 10.656 | 21 | −71.61366 | 0.122 | 0.0061 |
| VASP | r2scan+rvv10 | 600 | Cu2O2 | 10.624 | 57 | −35.60777 | −0.077 | 0.0116 |
| VASP | r2scan+rvv10 (spin) | 600 | Cu4O4 | 10.656 | 58 | −71.61345 | −0.018 | 0.0073 |
| VASP | r2scan+rvv10 | 600 | Cu2O2 | 10.624 | 728 | −35.60752 | −0.065 | 0.0120 |
| VASP | r2scan+rvv10 (spin) | 500 | V2Cu1O6 | 10.893 | 31 | −96.20524 |  | 0.5282 |
| VASP | r2scan+rvv10 (spin) | 600 | V2Cu1O6 | 10.672 | 31 | −96.25781 | 0.055 | 0.0121 |
| VASP | r2scan+rvv10 (spin) | 600 | V2Cu1O6 | 10.672 | 148 | −96.25689 | 0.230 | 0.0130 |
| VASP | r2scan+rvv10 | 500 | V2Cu1O6 | 10.672 | 58 | −95.91128 |  | 0.3575 |
| VASP | r2scan+rvv10 (spin) | 500 | V2Cu1O6 | 10.672 | 58 | −96.22367 |  | 0.0237 |
| VASP | r2scan+rvv10 (spin) | 500 | V4Cu2O12 | 10.672 | 30 | −192.45794 |  | 0.0429 |
| VASP | r2scan+rvv10 (spin) | 500 | V4Cu2O12 | 10.672 | 31 | −192.47179 |  | 0.0432 |
| VASP | r2scan+rvv10 (spin) | 500 | V2Cu1O6 | 10.672 | 61 | −96.22383 |  | 0.0233 |
| VASP | r2scan+rvv10 (spin) | 600 | V4Cu2O12 | 10.672 | 62 | −192.53387 | 0.182 | 0.0554 |
| VASP | r2scan+rvv10 (spin) | 500 | Y2V2O8 | 13.346 | 6 | −157.86786 |  | 0.3631 |
| VASP | r2scan+rvv10 | 600 | Y2V2O8 | 13.202 | 6 | −157.92744 | −0.008 | 0.0101 |
| VASP | r2scan+rvv10 | 600 | Y2V2O8 | 13.202 | 18 | −157.92775 | 0.026 | 0.0113 |
| VASP | r2scan+rvv10 (spin) | 500 | Al10O16 | 9.125 | 8 | −240.58110 |  | 0.3450 |
| VASP | r2scan+rvv10 (spin) | 600 | Al10O16 | 9.067 | 8 | −240.60409 | 0.070 | 0.0062 |
| VASP | r2scan+rvv10 | 500 | Al10O16 | 9.067 | 10 | −240.20854 |  | 0.4591 |
| VASP | r2scan+rvv10 (spin) | 500 | Al10O16 | 9.067 | 10 | −240.61187 |  | 0.0062 |
| VASP | r2scan+rvv10 (spin) | 500 | Al10O16 | 9.067 | 10 | −240.59540 |  | 0.0713 |
| VASP | r2scan+rvv10 (spin) | 500 | Al10O16 | 9.067 | 18 | −240.59589 |  | 0.0715 |
| VASP | r2scan+rvv10 (spin) | 600 | Al10O16 | 9.067 | 24 | −240.60616 | 0.078 | 0.0064 |
| VASP | r2scan+rvv10 (spin) | 500 | Al4O6 | 8.514 | 13 | −95.09788 |  | 0.0292 |
| VASP | r2scan+rvv10 | 600 | Al4O6 | 8.441 | 10 | −95.10422 | 0.030 | 0.0027 |
| VASP | r2scan+rvv10 | 600 | Al4O6 | 8.441 | 32 | −95.10554 | 0.064 | 0.0028 |
| VASP | r2scan+rvv10 (spin) | 500 | Al4O6 | 9.364 | 20 | −94.79500 |  | 0.0631 |
| VASP | r2scan+rvv10 | 600 | Al4O6 | 9.300 | 13 | −94.79479 | 0.026 | 0.0050 |
| VASP | r2scan+rvv10 | 600 | Al4O6 | 9.300 | 69 | −94.79678 | 0.013 | 0.0050 |
| VASP | r2scan+rvv10 (spin) | 500 | Al16O24 | 8.998 | 8 | −379.15759 |  | 0.0680 |
| VASP | r2scan+rvv10 | 600 | Al16O24 | 8.921 | 6 | −379.18509 | −0.019 | 0.0153 |
| VASP | r2scan+rvv10 | 600 | Al16O24 | 8.921 | 18 | −379.18873 | 0.033 | 0.0154 |
| VASP | r2scan+rvv10 (spin) | 500 | Al4Cu2O8 | 9.409 | 8 | −129.74730 |  | 0.0436 |
| VASP | r2scan+rvv10 (spin) | 600 | Al4Cu2O8 | 9.312 | 8 | −129.72946 | 0.105 | 0.0039 |
| VASP | r2scan+rvv10 | 500 | Al4Cu2O8 | 9.312 | 10 | −129.43789 |  | 0.0492 |
| VASP | r2scan+rvv10 (spin) | 500 | Al4Cu2O8 | 9.312 | 10 | −129.76220 |  | 0.0084 |
| VASP | r2scan+rvv10 (spin) | 500 | Al4Cu2O8 | 9.312 | 10 | −129.69652 |  | 0.0102 |
| VASP | r2scan+rvv10 (spin) | 500 | Al8Cu4O16 | 9.312 | 10 | −259.53580 |  | 0.2896 |
| VASP | r2scan+rvv10 (spin) | 500 | Al4Cu2O8 | 9.312 | 11 | −129.77171 |  | 0.0121 |
| VASP | r2scan+rvv10 (spin) | 500 | Al4Cu2O8 | 9.311 | 13 | −129.73636 |  | 0.3015 |
| VASP | r2scan+rvv10 (spin) | 500 | Al4Cu2O8 | 9.312 | 8 | −129.75532 |  | 0.0154 |
| VASP | r2scan+rvv10 (spin) | 500 | Al4Cu2O8 | 9.311 | 13 | −129.80939 |  | 0.5498 |
| VASP | r2scan+rvv10 (spin) | 500 | Al4Cu2O8 | 9.311 | 13 | −129.79561 |  | 0.3412 |
| VASP | r2scan+rvv10 (spin) | 500 | Al4Cu2O8 | 9.311 | 13 | −129.85332 |  | 0.7222 |
| VASP | r2scan+rvv10 (spin) | 500 | Al4Cu2O8 | 9.311 | 13 | −129.70495 |  | 0.3255 |
| VASP | r2scan+rvv10 (spin) | 500 | Al4Cu2O8 | 9.311 | 13 | −129.79492 |  | 0.5962 |
| VASP | r2scan+rvv10 (spin) | 500 | Al4Cu2O8 | 9.311 | 13 | −129.77252 |  | 0.3201 |
| VASP | r2scan+rvv10 (spin) | 500 | Al4Cu2O8 | 9.311 | 13 | −129.85006 |  | 0.8491 |
| VASP | r2scan+rvv10 (spin) | 600 | Al8Cu4O16 | 9.329 | 8 | −259.56601 | −0.103 | 0.0375 |
| VASP | r2scan+rvv10 (spin) | 600 | Al4Cu2O8 | 9.350 | 13 | −129.87476 | −0.122 | 0.0311 |
| VASP | r2scan+rvv10 (spin) | 600 | Al4Cu2O8 | 9.350 | 44 | −129.87446 | −0.137 | 0.0371 |
| VASP | r2scan+rvv10 (spin) | 500 | Al4Cu2O8 | 9.350 | 19 | −129.89717 |  | 0.0593 |
| VASP | r2scan+rvv10 (spin) | 500 | Al4Cu2O8 | 9.350 | 19 | −129.89812 |  | 0.0357 |
| VASP | r2scan+rvv10 (spin) | 500 | Al8Cu4O16 | 9.350 | 10 | −259.79687 |  | 0.0989 |
| VASP | r2scan+rvv10 (spin) | 500 | Al4Cu2O8 | 9.350 | 20 | −129.89773 |  | 0.0590 |
| VASP | r2scan+rvv10 (spin) | 500 | Al6V6O24 | 11.821 | 7 | −377.44465 |  | 0.5956 |
| VASP | r2scan+rvv10 | 600 | Al6V6O24 | 11.667 | 7 | −377.63239 | 0.013 | 0.0161 |
| VASP | r2scan+rvv10 | 600 | Al6V6O24 | 11.667 | 31 | −377.63206 | 0.050 | 0.0135 |
